# Local structure and the atoms' vibrations: Na3Hg2HN6O19, polymorph S35

The nominal charges in Na3Hg2HN6O19 are Na +1, Hg +2, H +1, N +5 and O -2.

Local structure and the atoms' vibrations of polymorph S35: near contacts, from the learned potential's harmonic phonons
| Pair | Contacts in the primitive cell | Mean length (Å) | Static variance (Å²) | Thermal σ² at 20 K (Å²) | At 300 K | Range of lengths (Å) | Range of σ² at 300 K |
| --- | --- | --- | --- | --- | --- | --- | --- |
| H–O | 2 | 0.974 | 0.0001 | 0.0050 | 0.0050 | 0.966 to 0.983 | 0.0047 to 0.0052 |
| Na–H | 3 | 2.745 | 0.0039 | 0.0283 | 0.0498 | 2.672 to 2.825 | 0.0328 to 0.0699 |
| Hg–H | 3 | 2.500 | 0.0044 | 0.0136 | 0.0159 | 2.423 to 2.585 | 0.0137 to 0.0193 |
| N–O | 36 | 1.251 | 0.0004 | 0.0017 | 0.0018 | 1.215 to 1.299 | 0.0016 to 0.0021 |
| Na–N | 32 | 3.226 | 0.0407 | 0.0079 | 0.0324 | 2.821 to 3.586 | 0.0128 to 0.2082 |
| Na–O | 48 | 2.531 | 0.0377 | 0.0104 | 0.0476 | 2.320 to 3.088 | 0.0146 to 0.2725 |
| Hg–O | 15 | 2.293 | 0.0273 | 0.0040 | 0.0133 | 2.004 to 2.516 | 0.0024 to 0.0265 |

The atoms' vibrations in S35, where β is the reduced partition function ratio for a nominal isotope one unit heavier than the element's mean mass
| Element | Kinetic energy at 300 K (meV) | Mean force constant (N/m) | 1000 ln β per mass unit at 300 K | At 600 K |
| --- | --- | --- | --- | --- |
| H | 161.55 | 273 | 2364.98 | 952.02 |
| N | 95.44 | 960 | 146.05 | 48.08 |
| O | 60.78 | 386 | 50.07 | 15.43 |
| Na | 41.13 | 44 | 3.80 | 0.97 |
| Hg | 39.75 | 165 | 0.19 | 0.05 |

Limits and warnings
The motion is harmonic, so the peaks are symmetric. These values have no error bar of their own.
With the force constants interpolated between the supercell's own wave vectors, S35 has imaginary modes down to 0.19i THz, which are left out of any sum that meets them. At q = (−1/18, 1/18, 1/9) in the conventional cell's reciprocal axes, interpolation gives 0.19i THz, and a supercell that holds that wave vector gives 0.19 THz. So that mode is an artefact of the interpolation.
In S35 48% of the rms force at 300 K isn't harmonic, so its values at that temperature and above are rough.
For H in S35 61% of the rms force isn't harmonic at 100 K, so that element's motion is rough from there.
No separate long-range electric term is added to the phonons, so the splitting of longitudinal from transverse optical modes is missing at Γ and rough near it.
The Na–O shell has no clear end, as the next distance after 3.088 Å is 3.293 Å.
The Hg–O shell has no clear end, as the next distance after 2.516 Å is 2.622 Å.
A shell ends at the widest gap in its distances that begins within 1.35 times the shortest. For loose contacts a small change of structure can move that end far, so their counts and means can't be compared between polymorphs. The Na–H contacts stop at 2.825 Å, and the next is at 3.943 Å. The Hg–H contacts stop at 2.585 Å, and the next is at 4.029 Å.
Neutrons are strongly absorbed by natural Hg, and that absorption is left out.
Hydrogen's ln β is rough, since it is first order in a mass that doubles.

Wall time and hardware
The phonons, the pair distributions and the neutron spectra together, in the learned potential, for S35 (62 atoms in the cell): 132 s on one H100 and 20 CPU cores, both shared with up to five other calculations.
